# More states and competing phases in DFT: VBSO3

DFT here is VASP in r²SCAN+rVV10.

V3BO6, as DFT relaxed it:
Pnma; a 9.902, b 8.552, c 4.435, α 90.0, β 90.0, γ 90.0
V 4c 0.100 0.750 0.479
V 8d 0.123 0.067 0.991
B 4c 0.216 0.250 0.418
O 8d 0.034 0.588 0.239
O 4c 0.078 0.250 0.278
O 8d 0.216 0.889 0.774
O 4c 0.217 0.250 0.742
V has 6 O at 1.87–2.13 Å; B has 4 O at 1.44–1.51 Å; V–V contacts of 2.69 Å.

The relaxation of V3BO6 on the coarser k-mesh, printed by the script:
step   energy/eV  volume/Å³  force/(eV/Å)  pressure/GPa  cycles
   1  -465.87904    382.575        0.5651        -4.164      27
   2  -466.14387    378.098        0.2399        -1.789      15
   3  -466.17327    374.923        0.0597         0.547      13
   4  -466.17958    375.552         0.016         0.071      14

VASP's OSZICAR for V3BO6, on the final 5×3×3 k-mesh:
       N       E                     dE             d eps       ncg     rms          rms(c)
DAV:   1     0.944431702565E+04    0.94443E+04   -0.14348E+05 10888   0.231E+03
DAV:   2     0.162446280355E+04   -0.78199E+04   -0.75038E+04 13584   0.136E+03
DAV:   3    -0.198221323593E+03   -0.18227E+04   -0.16893E+04 18552   0.836E+02
DAV:   4    -0.604722864984E+03   -0.40650E+03   -0.38134E+03 18800   0.468E+02
DAV:   5    -0.667381970942E+03   -0.62659E+02   -0.59673E+02 18536   0.204E+02
DAV:   6    -0.678272738656E+03   -0.10891E+02   -0.10310E+02 18976   0.563E+01    0.627E+01
DAV:   7    -0.470112506442E+03    0.20816E+03   -0.15229E+02 17464   0.100E+02    0.367E+01
DAV:   8    -0.462720809561E+03    0.73917E+01   -0.14432E+02 18032   0.750E+01    0.427E+01
DAV:   9    -0.459905129644E+03    0.28157E+01   -0.26531E+01 18080   0.384E+01    0.308E+01
DAV:  10    -0.461163254822E+03   -0.12581E+01   -0.67758E+00 18280   0.163E+01    0.321E+01
DAV:  11    -0.465390950144E+03   -0.42277E+01   -0.56317E+00 18592   0.176E+01    0.350E+01
DAV:  12    -0.465487612410E+03   -0.96662E-01   -0.45467E+00 18384   0.220E+01    0.400E+01
DAV:  13    -0.473808465197E+03   -0.83209E+01   -0.12773E+01 18336   0.324E+01    0.519E+01
DAV:  14    -0.469853647143E+03    0.39548E+01   -0.28650E+00 18056   0.220E+01    0.486E+01
DAV:  15    -0.477871575031E+03   -0.80179E+01   -0.43707E+00 18976   0.225E+01    0.537E+01
DAV:  16    -0.475395239756E+03    0.24763E+01   -0.74031E-01 18360   0.939E+00    0.526E+01
DAV:  17    -0.472226802521E+03    0.31684E+01   -0.99174E-01 18544   0.105E+01    0.481E+01
DAV:  18    -0.471336032278E+03    0.89077E+00   -0.34627E-01 18904   0.540E+00    0.453E+01
DAV:  19    -0.471061889088E+03    0.27414E+00   -0.14754E-01 18416   0.338E+00    0.431E+01
DAV:  20    -0.471013598751E+03    0.48290E-01   -0.23487E-02 18946   0.117E+00    0.427E+01
DAV:  21    -0.470936945405E+03    0.76653E-01   -0.62450E-03 18624   0.548E-01    0.424E+01
DAV:  22    -0.470953141269E+03   -0.16196E-01   -0.46866E-03 17108   0.903E-01    0.429E+01
DAV:  23    -0.470838899101E+03    0.11424E+00   -0.15698E-02 17808   0.173E+00    0.419E+01
DAV:  24    -0.469724578606E+03    0.11143E+01   -0.11378E+00 17688   0.125E+01    0.341E+01
DAV:  25    -0.468998268355E+03    0.72631E+00   -0.63053E-01 19008   0.727E+00    0.295E+01
DAV:  26    -0.468666047988E+03    0.33222E+00   -0.11513E-01 18776   0.356E+00    0.274E+01
DAV:  27    -0.468163545725E+03    0.50250E+00   -0.27552E-01 18328   0.531E+00    0.237E+01
DAV:  28    -0.468060737996E+03    0.10281E+00   -0.36367E-02 18888   0.169E+00    0.232E+01
DAV:  29    -0.467640077840E+03    0.42066E+00   -0.27870E-01 18080   0.563E+00    0.195E+01
DAV:  30    -0.467079456375E+03    0.56062E+00   -0.54847E-01 18520   0.752E+00    0.144E+01
DAV:  31    -0.466895161893E+03    0.18429E+00   -0.10865E-01 18984   0.288E+00    0.128E+01
DAV:  32    -0.466650398000E+03    0.24476E+00   -0.12630E-01 18688   0.374E+00    0.104E+01
DAV:  33    -0.466413827496E+03    0.23657E+00   -0.23598E-01 18520   0.458E+00    0.749E+00
DAV:  34    -0.466298445344E+03    0.11538E+00   -0.12246E-01 18776   0.337E+00    0.529E+00
DAV:  35    -0.466234026718E+03    0.64419E-01   -0.65260E-02 18680   0.234E+00    0.375E+00
DAV:  36    -0.466204609030E+03    0.29418E-01   -0.35744E-02 18800   0.159E+00    0.261E+00
DAV:  37    -0.466189098341E+03    0.15511E-01   -0.26809E-02 18504   0.137E+00    0.146E+00
DAV:  38    -0.466182697273E+03    0.64011E-02   -0.13129E-02 18736   0.956E-01    0.101E+00
DAV:  39    -0.466181707386E+03    0.98989E-03   -0.39198E-03 18238   0.631E-01    0.761E-01
DAV:  40    -0.466181451748E+03    0.25564E-03   -0.87222E-04 17952   0.204E-01    0.730E-01
DAV:  41    -0.466180191589E+03    0.12602E-02   -0.13920E-03 17726   0.354E-01    0.501E-01
DAV:  42    -0.466179432424E+03    0.75916E-03   -0.22786E-03 18480   0.417E-01    0.184E-01
DAV:  43    -0.466179314646E+03    0.11778E-03   -0.49994E-04 17720   0.191E-01    0.703E-02
DAV:  44    -0.466179295222E+03    0.19425E-04   -0.72908E-05 11488   0.710E-02    0.495E-02
DAV:  45    -0.466179280027E+03    0.15195E-04   -0.10321E-04 12432   0.967E-02    0.283E-02
DAV:  46    -0.466179286668E+03   -0.66408E-05   -0.31660E-05  8920   0.663E-02
   1 F= -.46617929E+03 E0= -.46617927E+03  d E =-.290134E-04  mag=    24.0008

VS3, as DFT relaxed it:
P21/m; a 4.871, b 3.402, c 8.734, α 90.0, β 97.4, γ 90.0
V 2e 0.716 0.750 0.349
S 2e 0.531 0.750 0.818
S 2e 0.761 0.250 0.545
S 2e 0.876 0.250 0.175
V has 8 S at 2.41–2.61 Å; S–S contacts of 1.99 Å.

The relaxation of VS3 on the coarser k-mesh, printed by the script:
step   energy/eV  volume/Å³  force/(eV/Å)  pressure/GPa  cycles
   1  -169.57128    302.948        0.1318        -0.695      21
   2  -169.61252    296.913        0.1327        -0.348      12
   3  -169.66407    292.102        0.1388        -0.237      13
   4  -169.68125    285.066        0.2107         0.157      13
   5   -169.6827    286.573        0.0866         0.272      14
   6  -169.68862    287.632        0.0326         0.048      14
   7  -169.68915    286.894        0.0241         0.099      13
   8  -169.68914    286.818        0.0324         0.124      12
   9  -169.68927    287.053        0.0064           0.1      13

VASP's OSZICAR for VS3, on the final 5×4×3 k-mesh:
       N       E                     dE             d eps       ncg     rms          rms(c)
DAV:   1     0.207675971604E+04    0.20768E+04   -0.57834E+04 11868   0.173E+03
DAV:   2     0.182881012748E+03   -0.18939E+04   -0.18086E+04 17698   0.101E+03
DAV:   3    -0.185517551565E+03   -0.36840E+03   -0.34666E+03 18806   0.488E+02
DAV:   4    -0.230769882181E+03   -0.45252E+02   -0.43455E+02 19216   0.197E+02
DAV:   5    -0.236078703860E+03   -0.53088E+01   -0.51049E+01 19304   0.569E+01
DAV:   6    -0.236945235451E+03   -0.86653E+00   -0.83575E+00 19696   0.226E+01    0.393E+01
DAV:   7    -0.167963627345E+03    0.68982E+02   -0.57995E+01 18584   0.102E+02    0.139E+01
DAV:   8    -0.168837418276E+03   -0.87379E+00   -0.10812E+01 18328   0.263E+01    0.136E+01
DAV:   9    -0.169320074585E+03   -0.48266E+00   -0.31996E+00 19274   0.137E+01    0.966E+00
DAV:  10    -0.169551393747E+03   -0.23132E+00   -0.19003E+00 19568   0.104E+01    0.443E+00
DAV:  11    -0.169636554453E+03   -0.85161E-01   -0.30337E-01 19717   0.528E+00    0.247E+00
DAV:  12    -0.169709414423E+03   -0.72860E-01   -0.84755E-02 19552   0.394E+00    0.769E-01
DAV:  13    -0.169704942989E+03    0.44714E-02   -0.42248E-02 19688   0.180E+00    0.597E-01
DAV:  14    -0.169707616322E+03   -0.26733E-02   -0.19154E-02 18648   0.131E+00    0.361E-01
DAV:  15    -0.169708554531E+03   -0.93821E-03   -0.26536E-03 19328   0.604E-01    0.174E-01
DAV:  16    -0.169708937722E+03   -0.38319E-03   -0.13072E-03 19144   0.310E-01    0.728E-02
DAV:  17    -0.169709029449E+03   -0.91727E-04   -0.29700E-04 18344   0.156E-01    0.368E-02
DAV:  18    -0.169709026707E+03    0.27423E-05   -0.69584E-05 14232   0.743E-02    0.206E-02
DAV:  19    -0.169709033362E+03   -0.66546E-05   -0.25071E-05 11080   0.544E-02    0.106E-02
DAV:  20    -0.169709032515E+03    0.84656E-06   -0.95112E-06  9688   0.410E-02
   1 F= -.16970903E+03 E0= -.16970903E+03  d E =-.466822E-10  mag=     3.9991

VS2, as DFT relaxed it:
P63/mmc; a 3.177, b 3.177, c 12.124, α 90.0, β 90.0, γ 120.0
V 2c 0.667 0.333 0.750
S 4f 0.333 0.667 0.872
V has 6 S at 2.36 Å.

The relaxation of VS2 on the coarser k-mesh, printed by the script:
step  energy/eV  volume/Å³  force/(eV/Å)  pressure/GPa  cycles
   1   -69.1433    117.964        0.0044        -0.376      21
   2  -69.16654    115.608        0.0306        -0.092      13
   3  -69.20223     111.95        0.0873         0.301      13
   4  -69.22889    108.357        0.1223         0.718      13
   5  -69.23878    105.071        0.1129         0.975      14
   6  -69.24066    105.975        0.0548         0.391      14
   7  -69.24116    105.957        0.0037         0.079      12

VASP's OSZICAR for VS2, on the final 12×12×3 k-mesh:
       N       E                     dE             d eps       ncg     rms          rms(c)
DAV:   1     0.570212163532E+03    0.57021E+03   -0.27041E+04  8528   0.150E+03
DAV:   2    -0.333097081912E+02   -0.60352E+03   -0.55915E+03 10288   0.712E+02
DAV:   3    -0.970617226270E+02   -0.63752E+02   -0.61455E+02 11152   0.227E+02
DAV:   4    -0.992430512665E+02   -0.21813E+01   -0.21672E+01 10688   0.408E+01
DAV:   5    -0.993123966542E+02   -0.69345E-01   -0.69202E-01 10800   0.116E+01
DAV:   6    -0.993167013781E+02   -0.43047E-02   -0.43036E-02 11056   0.205E+00    0.260E+01
DAV:   7    -0.692688307949E+02    0.30048E+02   -0.17479E+01 10632   0.933E+01    0.112E+01
DAV:   8    -0.693061548397E+02   -0.37324E-01   -0.42913E+00 11152   0.358E+01    0.100E+01
DAV:   9    -0.692134072671E+02    0.92748E-01   -0.25968E-01 11352   0.128E+01    0.872E+00
DAV:  10    -0.694215674093E+02   -0.20816E+00   -0.15660E+00 11048   0.134E+01    0.390E+00
DAV:  11    -0.692425511943E+02    0.17902E+00   -0.43591E-01 10920   0.159E+01    0.165E+00
DAV:  12    -0.692568714743E+02   -0.14320E-01   -0.49557E-02 11440   0.350E+00    0.112E+00
DAV:  13    -0.692451008839E+02    0.11771E-01   -0.17845E-02 10840   0.379E+00    0.296E-01
DAV:  14    -0.692483444586E+02   -0.32436E-02   -0.38047E-03 11032   0.138E+00    0.351E-01
DAV:  15    -0.692464373601E+02    0.19071E-02   -0.15190E-03 10912   0.918E-01    0.112E-01
DAV:  16    -0.692464190547E+02    0.18305E-04   -0.42873E-04 10984   0.184E-01    0.580E-02
DAV:  17    -0.692464248656E+02   -0.58109E-05   -0.50834E-05 10280   0.132E-01    0.339E-02
DAV:  18    -0.692464327604E+02   -0.78948E-05   -0.16412E-05  8560   0.659E-02    0.163E-02
DAV:  19    -0.692464316175E+02    0.11429E-05   -0.71861E-06  5840   0.328E-02
   1 F= -.69246432E+02 E0= -.69244731E+02  d E =-.340027E-02  mag=     1.9482

V2O3, as DFT relaxed it:
C2/c; a 8.702, b 4.911, c 5.500, α 90.0, β 122.3, γ 90.0
V 8f 0.906 0.749 0.958
O 4e 0.000 0.062 0.250
O 8f 0.842 0.408 0.743
V has 6 O at 1.95–2.07 Å; V–V contacts of 2.71–2.86 Å.

The relaxation of V2O3 on the coarser k-mesh, printed by the script:
step   energy/eV  volume/Å³  force/(eV/Å)  pressure/GPa  cycles
   1   -124.8819    100.547        0.1062        -2.797      29
   2  -124.89553     99.318         0.045        -0.022      13
   3  -124.89581     99.289        0.0087         0.033      15

VASP's OSZICAR for V2O3, on the final 8×8×7 k-mesh:
       N       E                     dE             d eps       ncg     rms          rms(c)
DAV:   1     0.249210680002E+04    0.24921E+04   -0.43496E+04 61968   0.232E+03
DAV:   2     0.303998005801E+03   -0.21881E+04   -0.21218E+04 74712   0.130E+03
DAV:   3    -0.109829200987E+03   -0.41383E+03   -0.38858E+03101366   0.674E+02
DAV:   4    -0.179044268939E+03   -0.69215E+02   -0.64655E+02102160   0.285E+02
DAV:   5    -0.188341890625E+03   -0.92976E+01   -0.88940E+01104016   0.976E+01
DAV:   6    -0.189903930306E+03   -0.15620E+01   -0.14871E+01103600   0.342E+01    0.353E+01
DAV:   7    -0.127157779839E+03    0.62746E+02   -0.47344E+01 92232   0.105E+02    0.188E+01
DAV:   8    -0.123740405119E+03    0.34174E+01   -0.59074E+01 99448   0.918E+01    0.166E+01
DAV:   9    -0.123636066449E+03    0.10434E+00   -0.72325E+00 99356   0.488E+01    0.135E+01
DAV:  10    -0.123442199579E+03    0.19387E+00   -0.91384E-01104968   0.871E+00    0.137E+01
DAV:  11    -0.125830871626E+03   -0.23887E+01   -0.65437E+00 98808   0.390E+01    0.787E+00
DAV:  12    -0.125422096989E+03    0.40877E+00   -0.80760E-01101792   0.114E+01    0.588E+00
DAV:  13    -0.124853423013E+03    0.56867E+00   -0.27630E+00105464   0.178E+01    0.162E+00
DAV:  14    -0.124898382050E+03   -0.44959E-01   -0.29568E-01106600   0.561E+00    0.166E+00
DAV:  15    -0.124903171308E+03   -0.47893E-02   -0.15921E-01 99576   0.711E+00    0.746E-01
DAV:  16    -0.124904477035E+03   -0.13057E-02   -0.16103E-02102336   0.161E+00    0.535E-01
DAV:  17    -0.124902621418E+03    0.18556E-02   -0.58102E-03102432   0.126E+00    0.505E-01
DAV:  18    -0.124903723244E+03   -0.11018E-02   -0.50792E-03105408   0.804E-01    0.334E-01
DAV:  19    -0.124904698201E+03   -0.97496E-03   -0.14449E-03 98008   0.719E-01    0.111E-01
DAV:  20    -0.124904837369E+03   -0.13917E-03   -0.45892E-04106608   0.233E-01    0.755E-02
DAV:  21    -0.124904858823E+03   -0.21454E-04   -0.19590E-04102664   0.216E-01    0.478E-02
DAV:  22    -0.124904848630E+03    0.10192E-04   -0.50937E-05 76440   0.697E-02    0.305E-02
DAV:  23    -0.124904855854E+03   -0.72237E-05   -0.57543E-05 81384   0.862E-02    0.118E-02
DAV:  24    -0.124904868669E+03   -0.12815E-04   -0.19345E-05 64552   0.523E-02    0.147E-02
DAV:  25    -0.124904864462E+03    0.42064E-05   -0.62752E-06 52408   0.457E-02    0.137E-02
DAV:  26    -0.124904866588E+03   -0.21257E-05   -0.27387E-06 49224   0.438E-02
   1 F= -.12490487E+03 E0= -.12489385E+03  d E =-.220404E-01  mag=     8.0006

VO2, as DFT relaxed it:
P21/c; a 5.331, b 4.529, c 5.335, α 90.0, β 115.8, γ 90.0
V 4e 0.253 0.007 0.268
O 4e 0.100 0.196 0.902
O 4e 0.397 0.703 0.104
V has 6 O at 1.87–1.96 Å; V–V contacts of 2.72 Å.

The relaxation of VO2 on the coarser k-mesh, printed by the script:
step   energy/eV  volume/Å³  force/(eV/Å)  pressure/GPa  cycles
   1  -141.50006    116.765        0.5261        -1.841      26
   2  -141.63661    116.059        0.2865         0.001      13
   3  -141.64486    115.995        0.1372         0.075      13
   4  -141.65021    115.959        0.0434          0.09      12
   5  -141.65089    115.932        0.0232         0.096      13
   6  -141.65141    115.941         0.016         0.008      12

VASP's OSZICAR for VO2, on the final 7×7×7 k-mesh:
       N       E                     dE             d eps       ncg     rms          rms(c)
DAV:   1     0.283031969325E+04    0.28303E+04   -0.48952E+04 30712   0.228E+03
DAV:   2     0.365898853205E+03   -0.24644E+04   -0.23833E+04 37128   0.127E+03
DAV:   3    -0.126521739266E+03   -0.49242E+03   -0.45698E+03 50872   0.650E+02
DAV:   4    -0.215237140279E+03   -0.88715E+02   -0.82916E+02 50808   0.290E+02
DAV:   5    -0.226742542553E+03   -0.11505E+02   -0.11186E+02 51840   0.103E+02
DAV:   6    -0.228256777807E+03   -0.15142E+01   -0.14654E+01 51128   0.336E+01    0.431E+01
DAV:   7    -0.148733867822E+03    0.79523E+02   -0.42791E+01 47208   0.107E+02    0.244E+01
DAV:   8    -0.147042733401E+03    0.16911E+01   -0.86691E+01 50304   0.125E+02    0.311E+01
DAV:   9    -0.141998050807E+03    0.50447E+01   -0.21747E+01 50366   0.933E+01    0.184E+01
DAV:  10    -0.142510828974E+03   -0.51278E+00   -0.76710E+00 49824   0.404E+01    0.200E+01
DAV:  11    -0.145538746998E+03   -0.30279E+01   -0.10158E+01 49624   0.294E+01    0.152E+01
DAV:  12    -0.142682031189E+03    0.28567E+01   -0.80774E+00 47976   0.570E+01    0.118E+01
DAV:  13    -0.142230926256E+03    0.45110E+00   -0.37874E+00 48832   0.175E+01    0.594E+00
DAV:  14    -0.141920296406E+03    0.31063E+00   -0.58741E-01 49616   0.130E+01    0.405E+00
DAV:  15    -0.141807500455E+03    0.11280E+00   -0.56816E-02 52680   0.466E+00    0.301E+00
DAV:  16    -0.141729211611E+03    0.78289E-01   -0.35521E-02 51000   0.370E+00    0.201E+00
DAV:  17    -0.141680612395E+03    0.48599E-01   -0.36632E-02 49680   0.405E+00    0.104E+00
DAV:  18    -0.141668836086E+03    0.11776E-01   -0.18237E-02 50976   0.245E+00    0.495E-01
DAV:  19    -0.141667355898E+03    0.14802E-02   -0.42882E-03 51749   0.122E+00    0.228E-01
DAV:  20    -0.141667586236E+03   -0.23034E-03   -0.75585E-04 52192   0.405E-01    0.192E-01
DAV:  21    -0.141667348270E+03    0.23797E-03   -0.53704E-04 48253   0.477E-01    0.428E-02
DAV:  22    -0.141667351299E+03   -0.30290E-05   -0.13624E-04 47760   0.165E-01    0.304E-02
DAV:  23    -0.141667346991E+03    0.43088E-05   -0.16947E-05 28416   0.611E-02    0.261E-02
DAV:  24    -0.141667347468E+03   -0.47715E-06   -0.35109E-06 23560   0.373E-02
   1 F= -.14166735E+03 E0= -.14165506E+03  d E =-.245757E-01  mag=     4.0002

V3O5, as DFT relaxed it:
C2/c; a 10.005, b 4.962, c 6.983, α 90.0, β 112.2, γ 90.0
V 8f 0.870 0.505 0.280
V 4a 0.000 0.000 0.500
O 8f 0.693 0.649 0.662
O 8f 0.581 0.159 0.444
O 4e 0.000 0.805 0.750
V has 6 O at 1.82–2.13 Å; V–V contacts of 2.78 Å.

The relaxation of V3O5 on the coarser k-mesh, printed by the script:
step   energy/eV  volume/Å³  force/(eV/Å)  pressure/GPa  cycles
   1  -196.16602    162.913           0.2        -3.065      30
   2  -196.23261    160.687        0.1231        -0.276      20
   3  -196.24197    160.176        0.0721         0.769      18
   4  -196.24401    160.534        0.0079         0.086      15

VASP's OSZICAR for V3O5, on the final 8×7×5 k-mesh:
       N       E                     dE             d eps       ncg     rms          rms(c)
DAV:   1     0.407905786212E+04    0.40791E+04   -0.64986E+04 59256   0.236E+03
DAV:   2     0.617989255197E+03   -0.34611E+04   -0.33431E+04 73304   0.135E+03
DAV:   3    -0.124239617329E+03   -0.74223E+03   -0.69279E+03 97372   0.789E+02
DAV:   4    -0.276671168786E+03   -0.15243E+03   -0.14265E+03 99804   0.394E+02
DAV:   5    -0.298396133343E+03   -0.21725E+02   -0.20942E+02 97992   0.151E+02
DAV:   6    -0.301944492460E+03   -0.35484E+01   -0.33780E+01 98592   0.412E+01    0.460E+01
DAV:   7    -0.200708601786E+03    0.10124E+03   -0.72445E+01 88728   0.109E+02    0.256E+01
DAV:   8    -0.195853216558E+03    0.48554E+01   -0.10636E+02 94272   0.101E+02    0.260E+01
DAV:   9    -0.195523391226E+03    0.32983E+00   -0.14241E+01 94342   0.478E+01    0.209E+01
DAV:  10    -0.195437327668E+03    0.86064E-01   -0.24412E+00 99584   0.147E+01    0.188E+01
DAV:  11    -0.195980833586E+03   -0.54351E+00   -0.36060E+00 93184   0.192E+01    0.922E+00
DAV:  12    -0.196422504944E+03   -0.44167E+00   -0.75041E-01 97680   0.104E+01    0.695E+00
DAV:  13    -0.196207553552E+03    0.21495E+00   -0.12860E+00 93096   0.168E+01    0.167E+00
DAV:  14    -0.196238720027E+03   -0.31166E-01   -0.18368E-01 98344   0.370E+00    0.127E+00
DAV:  15    -0.196253342363E+03   -0.14622E-01   -0.87299E-02 97704   0.293E+00    0.684E-01
DAV:  16    -0.196257390109E+03   -0.40477E-02   -0.27397E-02100584   0.170E+00    0.351E-01
DAV:  17    -0.196259370631E+03   -0.19805E-02   -0.10680E-02 94392   0.119E+00    0.278E-01
DAV:  18    -0.196259935215E+03   -0.56458E-03   -0.57933E-03 99184   0.864E-01    0.179E-01
DAV:  19    -0.196260408045E+03   -0.47283E-03   -0.22653E-03 98368   0.412E-01    0.159E-01
DAV:  20    -0.196260523074E+03   -0.11503E-03   -0.12418E-03101096   0.308E-01    0.706E-02
DAV:  21    -0.196260613001E+03   -0.89927E-04   -0.47710E-04 92552   0.152E-01    0.452E-02
DAV:  22    -0.196260648735E+03   -0.35734E-04   -0.22041E-04 64328   0.115E-01    0.300E-02
DAV:  23    -0.196260657012E+03   -0.82770E-05   -0.92293E-05 48176   0.850E-02    0.168E-02
DAV:  24    -0.196260671152E+03   -0.14140E-04   -0.64439E-05 60416   0.581E-02    0.932E-03
DAV:  25    -0.196260674236E+03   -0.30841E-05   -0.24445E-05 47376   0.588E-02
   1 F= -.19626067E+03 E0= -.19624280E+03  d E =-.357445E-01  mag=    10.0010

V5S8, as DFT relaxed it:
P312; a 5.544, b 5.544, c 23.663, α 90.0, β 90.0, γ 120.0
V 2h 0.333 0.667 0.375
V 2h 0.333 0.667 0.878
V 2g 0.000 0.000 0.374
V 2g 0.000 0.000 0.878
V 2i 0.667 0.333 0.374
V 2i 0.667 0.333 0.877
V 2h 0.333 0.667 0.248
V 1b 0.000 0.000 0.500
S 6l 0.666 0.667 0.184
S 6l 0.667 0.666 0.687
S 6l 0.666 0.666 0.564
S 6l 0.666 0.667 0.061
V has 6 S at 2.34–2.40 Å.

The relaxation of V5S8 on the coarser k-mesh, printed by the script:
step   energy/eV  volume/Å³  force/(eV/Å)  pressure/GPa  cycles
   1  -471.38809     646.18        0.1159        -1.572       5
   2  -471.45505    634.924        0.1557        -0.772      18
   3  -471.47463    629.182        0.0307         0.211      17
   4  -471.47608    629.808        0.0027         0.102      22

VASP's OSZICAR for V5S8, on the final 7×7×2 k-mesh:
       N       E                     dE             d eps       ncg     rms          rms(c)
DAV:   1     0.763477163492E+04    0.76348E+04   -0.15560E+05 15864   0.200E+03
DAV:   2     0.103756665368E+04   -0.65972E+04   -0.63197E+04 23568   0.132E+03
DAV:   3    -0.375892251351E+03   -0.14135E+04   -0.13251E+04 27094   0.787E+02
DAV:   4    -0.631682758841E+03   -0.25579E+03   -0.24257E+03 26824   0.361E+02
DAV:   5    -0.663422172375E+03   -0.31739E+02   -0.30639E+02 25096   0.147E+02
DAV:   6    -0.670993449757E+03   -0.75713E+01   -0.73509E+01 26096   0.426E+01    0.667E+01
DAV:   7    -0.469539212820E+03    0.20145E+03   -0.21525E+02 23736   0.120E+02    0.329E+01
DAV:   8    -0.475892521353E+03   -0.63533E+01   -0.13080E+02 25296   0.675E+01    0.325E+01
DAV:   9    -0.470109112817E+03    0.57834E+01   -0.27749E+01 24976   0.378E+01    0.240E+01
DAV:  10    -0.470539178083E+03   -0.43007E+00   -0.82970E+00 25536   0.190E+01    0.201E+01
DAV:  11    -0.471520914120E+03   -0.98174E+00   -0.54255E+00 25200   0.198E+01    0.108E+01
DAV:  12    -0.471358297242E+03    0.16262E+00   -0.28202E+00 25664   0.146E+01    0.631E+00
DAV:  13    -0.471406774460E+03   -0.48477E-01   -0.88182E-01 25288   0.889E+00    0.421E+00
DAV:  14    -0.471433307838E+03   -0.26533E-01   -0.38211E-01 25032   0.553E+00    0.206E+00
DAV:  15    -0.471448200151E+03   -0.14892E-01   -0.18034E-01 25448   0.333E+00    0.123E+00
DAV:  16    -0.471450382075E+03   -0.21819E-02   -0.87059E-02 25192   0.196E+00    0.900E-01
DAV:  17    -0.471451271915E+03   -0.88984E-03   -0.32324E-02 25648   0.126E+00    0.704E-01
DAV:  18    -0.471456550685E+03   -0.52788E-02   -0.27012E-02 25680   0.125E+00    0.499E-01
DAV:  19    -0.471458332108E+03   -0.17814E-02   -0.74224E-03 25384   0.666E-01    0.430E-01
DAV:  20    -0.471461262355E+03   -0.29302E-02   -0.81026E-03 25056   0.614E-01    0.371E-01
DAV:  21    -0.471463784780E+03   -0.25224E-02   -0.42718E-03 25832   0.382E-01    0.345E-01
DAV:  22    -0.471466773075E+03   -0.29883E-02   -0.34279E-03 25960   0.311E-01    0.340E-01
DAV:  23    -0.471469342845E+03   -0.25698E-02   -0.27020E-03 25384   0.275E-01    0.344E-01
DAV:  24    -0.471465428698E+03    0.39141E-02   -0.26816E-03 24048   0.386E-01    0.373E-01
DAV:  25    -0.471475273754E+03   -0.98451E-02   -0.19424E-02 24408   0.914E-01    0.362E-01
DAV:  26    -0.471484572783E+03   -0.92990E-02   -0.32508E-02 25768   0.110E+00    0.387E-01
DAV:  27    -0.471469343046E+03    0.15230E-01   -0.43232E-02 24000   0.116E+00    0.462E-01
DAV:  28    -0.471483161808E+03   -0.13819E-01   -0.12162E-01 24056   0.217E+00    0.311E-01
DAV:  29    -0.471492634063E+03   -0.94723E-02   -0.12551E-01 25944   0.197E+00    0.334E-01
DAV:  30    -0.471498662864E+03   -0.60288E-02   -0.49219E-02 22968   0.121E+00    0.369E-01
DAV:  31    -0.471501000783E+03   -0.23379E-02   -0.10760E-02 22824   0.924E-01    0.229E-01
DAV:  32    -0.471500529455E+03    0.47133E-03   -0.31140E-02 25160   0.961E-01    0.140E-01
DAV:  33    -0.471503290059E+03   -0.27606E-02   -0.70121E-03 22368   0.537E-01    0.104E-01
DAV:  34    -0.471502420243E+03    0.86982E-03   -0.11847E-02 24344   0.585E-01    0.122E-01
DAV:  35    -0.471503509236E+03   -0.10890E-02   -0.19602E-03 21920   0.265E-01    0.598E-02
DAV:  36    -0.471503543679E+03   -0.34442E-04   -0.32730E-03 24240   0.335E-01    0.560E-02
DAV:  37    -0.471503795678E+03   -0.25200E-03   -0.11651E-03 22248   0.223E-01    0.143E-02
DAV:  38    -0.471503865067E+03   -0.69389E-04   -0.19051E-04 20440   0.149E-01    0.148E-02
DAV:  39    -0.471503878972E+03   -0.13905E-04   -0.54265E-05 13072   0.507E-02    0.134E-02
DAV:  40    -0.471503877100E+03    0.18721E-05   -0.82628E-06 11144   0.294E-02
   1 F= -.47150388E+03 E0= -.47147601E+03  d E =-.557317E-01  mag=     8.0764

VS4, as DFT relaxed it:
C2/c; a 12.693, b 10.419, c 6.785, α 90.0, β 112.2, γ 90.0
V 8f 0.135 0.751 0.885
S 8f 0.253 0.433 0.453
S 8f 0.724 0.697 0.750
S 8f 0.012 0.345 0.028
S 8f 0.032 0.847 0.547
V has 8 S at 2.37–2.54 Å; V–V contacts of 2.74 Å; S–S contacts of 2.02–2.03 Å.

The relaxation of VS4 on the coarser k-mesh, printed by the script:
step   energy/eV  volume/Å³  force/(eV/Å)  pressure/GPa  cycles
   1  -200.95748    467.033         0.202        -0.686      12
   2  -201.02865    457.738        0.2002        -0.586      12
   3  -201.12324    442.368        0.1991        -0.321      11
   4  -201.18863    428.661        0.1473        -0.108      11
   5  -201.21206    414.248        0.0626         0.277      11
   6   -201.2131    415.923        0.0257         0.063      11
   7  -201.21429    416.178        0.0125         0.049      10
   8  -201.21404    415.424        0.0097         0.118      11

VASP's OSZICAR for VS4, on the final 4×3×3 k-mesh:
       N       E                     dE             d eps       ncg     rms          rms(c)
DAV:   1    -0.201208027027E+03   -0.20121E+03   -0.43303E+00  4456   0.103E+01    0.308E+00
DAV:   2    -0.201221488780E+03   -0.13462E-01   -0.18965E-01  5344   0.498E+00    0.250E+00
DAV:   3    -0.201229084168E+03   -0.75954E-02   -0.78984E-02  5176   0.489E+00    0.186E+00
DAV:   4    -0.201216521632E+03    0.12563E-01   -0.39087E-02  5248   0.270E+00    0.337E-01
DAV:   5    -0.201216303033E+03    0.21860E-03   -0.54625E-03  4792   0.466E-01    0.124E-01
DAV:   6    -0.201216339748E+03   -0.36715E-04   -0.66292E-04  5008   0.243E-01    0.825E-02
DAV:   7    -0.201216329885E+03    0.98623E-05   -0.51201E-05  3744   0.625E-02    0.200E-02
DAV:   8    -0.201216340353E+03   -0.10467E-04   -0.98418E-06  2656   0.394E-02    0.641E-03
DAV:   9    -0.201216340257E+03    0.95981E-07   -0.62038E-06  2360   0.395E-02
   1 F= -.20121634E+03 E0= -.20121634E+03  d E =-.163367E-16

B2O3, as DFT relaxed it:
Cmc21; a 7.787, b 4.596, c 4.124, α 90.0, β 90.0, γ 90.0
B 8b 0.664 0.339 0.432
O 4a 0.000 0.750 0.502
O 8b 0.293 0.631 0.580
B has 4 O at 1.38–1.51 Å.

The relaxation of B2O3 on the coarser k-mesh, printed by the script:
step  energy/eV  volume/Å³  force/(eV/Å)  pressure/GPa  cycles
   1  -89.48263      74.31        0.0625        -0.774       8
   2  -89.48444     73.675        0.0292        -0.031       9
   3  -89.48498     73.806        0.0028         0.015       9

VASP's OSZICAR for B2O3, on the final 6×6×6 k-mesh:
       N       E                     dE             d eps       ncg     rms          rms(c)
DAV:   1    -0.894939209267E+02   -0.89494E+02   -0.18401E+00  5272   0.190E+01    0.110E+00
DAV:   2    -0.894844545689E+02    0.94664E-02   -0.88854E-02  6264   0.454E+00    0.586E-01
DAV:   3    -0.894848408210E+02   -0.38625E-03   -0.20104E-02  6680   0.136E+00    0.250E-01
DAV:   4    -0.894852429995E+02   -0.40218E-03   -0.37626E-03  6752   0.135E+00    0.137E-01
DAV:   5    -0.894849181145E+02    0.32489E-03   -0.10006E-03  6608   0.659E-01    0.170E-02
DAV:   6    -0.894849621274E+02   -0.44013E-04   -0.33806E-04  6504   0.132E-01    0.256E-02
DAV:   7    -0.894849565060E+02    0.56214E-05   -0.17008E-05  6088   0.830E-02    0.844E-03
DAV:   8    -0.894849565927E+02   -0.86696E-07   -0.44183E-06  3600   0.267E-02
   1 F= -.89484957E+02 E0= -.89484957E+02  d E =-.510757E-11
